# A search for the voltage window for F1-1: Cs6SrCaEuHg2PbCl18

Its self-consistent runs, the preliminary ones and those for corrections included. Energies and band edges depend on the cutoff and k-points, and different programs and functionals share no zero
| Program | Functional | Cutoff (eV) | Cell | Å³/atom | k-points | Energy (eV) | Pressure (GPa) | Largest force (eV/Å) |
| --- | --- | --- | --- | --- | --- | --- | --- | --- |
| VASP | r2scan+rvv10 (spin) | 500 | Cl10Eu4 | 25.469 | 6 | −250.91174 |  | 0.0687 |
| VASP | r2scan+rvv10 (spin) | 600 | Cl10Eu4 | 24.952 | 12 | −251.00102 | −0.020 | 0.0089 |
| VASP | r2scan+rvv10 (spin) | 500 | Cl10Eu4 | 24.952 | 17 | −250.91765 |  | 0.0137 |
| VASP | r2scan+rvv10 (spin) | 500 | Cl10Eu4 | 24.952 | 17 | −250.93567 |  | 0.0099 |
| VASP | r2scan+rvv10 (spin) | 500 | Cl10Eu4 | 24.952 | 17 | −250.92375 |  | 0.0104 |
| VASP | r2scan+rvv10 (spin) | 500 | Cl10Eu4 | 24.952 | 17 | −250.91380 |  | 0.0112 |
| VASP | r2scan+rvv10 (spin) | 600 | Cl10Eu4 | 24.952 | 50 | −251.00104 | 0.069 | 0.0091 |
| VASP | r2scan+rvv10 (spin) | 500 | Hg2Cl2 | 28.271 | 12 | −111.72820 |  | 0.0287 |
| VASP | r2scan+rvv10 | 600 | Hg2Cl2 | 26.911 | 8 | −111.76092 | −0.021 | 0.0008 |
| VASP | r2scan+rvv10 | 600 | Hg2Cl2 | 26.911 | 27 | −111.76523 | 0.081 | 0.0091 |
| VASP | r2scan+rvv10 (spin) | 500 | Cs3Ca2Cl7 | 34.014 | 6 | −173.65631 |  | 0.0174 |
| VASP | r2scan+rvv10 | 600 | Cs3Ca2Cl7 | 33.076 | 3 | −173.69367 | 0.016 | 0.0057 |
| VASP | r2scan+rvv10 | 600 | Cs3Ca2Cl7 | 33.076 | 12 | −173.69771 | 0.052 | 0.0048 |
| VASP | r2scan+rvv10 (spin) | 500 | Cs9Hg9Cl27 | 33.381 | 3 | −895.74312 |  | 0.1172 |
| VASP | r2scan+rvv10 | 600 | Cs9Hg9Cl27 | 30.974 | 2 | −896.28238 | 0.041 | 0.0135 |
| VASP | r2scan+rvv10 | 600 | Cs9Hg9Cl27 | 30.974 | 6 | −896.29569 | 0.075 | 0.0198 |
| VASP | r2scan+rvv10 (spin) | 500 | Cs8Pb2Cl12 | 38.273 | 4 | −436.10275 |  | 0.0208 |
| VASP | r2scan+rvv10 | 600 | Cs8Pb2Cl12 | 36.974 | 2 | −436.16967 | 0.024 | 0.0078 |
| VASP | r2scan+rvv10 | 600 | Cs8Pb2Cl12 | 36.974 | 8 | −436.17145 | 0.057 | 0.0096 |
| VASP | r2scan+rvv10 (spin) | 500 | Cs2Pb4Cl10 | 31.418 | 5 | −359.18759 |  | 0.0124 |
| VASP | r2scan+rvv10 | 600 | Cs2Pb4Cl10 | 29.611 | 4 | −359.29524 | 0.028 | 0.0012 |
| VASP | r2scan+rvv10 | 600 | Cs2Pb4Cl10 | 29.611 | 12 | −359.29853 | 0.067 | 0.0021 |
| VASP | r2scan+rvv10 (spin) | 500 | Sr8Cs4Cl20 | 29.747 | 5 | −465.35392 |  | 0.0414 |
| VASP | r2scan+rvv10 | 600 | Sr8Cs4Cl20 | 28.901 | 3 | −465.44732 | 0.005 | 0.0069 |
| VASP | r2scan+rvv10 | 600 | Sr8Cs4Cl20 | 28.901 | 11 | −465.45145 | 0.061 | 0.0065 |
| VASP | r2scan+rvv10 (spin) | 500 | Cs1Ca1Cl3 | 31.678 | 13 | −68.51981 |  | 0.0260 |
| VASP | r2scan+rvv10 | 600 | Cs1Ca1Cl3 | 30.913 | 9 | −68.52860 | 0.010 | 0.0073 |
| VASP | r2scan+rvv10 | 600 | Cs1Ca1Cl3 | 30.913 | 44 | −68.53959 | 0.016 | 0.0076 |
| VASP | r2scan+rvv10 (spin) | 500 | Cs2Hg1Cl4 | 35.079 | 8 | −136.21806 |  | 0.0191 |
| VASP | r2scan+rvv10 | 600 | Cs2Hg1Cl4 | 34.041 | 5 | −136.23452 | 0.016 | 0.0030 |
| VASP | r2scan+rvv10 | 600 | Cs2Hg1Cl4 | 34.041 | 18 | −136.24742 | 0.041 | 0.0038 |
| VASP | r2scan+rvv10 (spin) | 500 | Cs3Li2Cl5 | 29.468 | 11 | −137.96952 |  | 0.0255 |
| VASP | r2scan+rvv10 | 600 | Cs3Li2Cl5 | 28.452 | 7 | −138.00820 | 0.024 | 0.0120 |
| VASP | r2scan+rvv10 | 600 | Cs3Li2Cl5 | 28.452 | 31 | −138.00932 | 0.047 | 0.0099 |
| VASP | r2scan+rvv10 (spin) | 500 | Cs1Cl1 | 35.569 | 10 | −36.63192 |  | 0.0000 |
| VASP | r2scan+rvv10 | 600 | Cs1Cl1 | 34.076 | 8 | −36.64031 | 0.041 | 0.0000 |
| VASP | r2scan+rvv10 | 600 | Cs1Cl1 | 34.076 | 20 | −36.64027 | 0.075 | 0.0000 |
| VASP | r2scan+rvv10 (spin) | 500 | Cs2Ca1Cl4 | 35.715 | 8 | −105.11300 |  | 0.0117 |
| VASP | r2scan+rvv10 | 600 | Cs2Ca1Cl4 | 34.761 | 6 | −105.13244 | 0.006 | 0.0049 |
| VASP | r2scan+rvv10 | 600 | Cs2Ca1Cl4 | 34.761 | 18 | −105.13462 | 0.046 | 0.0050 |
| VASP | r2scan+rvv10 (spin) | 500 | Cs4Li4Cl8 | 29.971 | 6 | −202.62804 |  | 0.0384 |
| VASP | r2scan+rvv10 | 600 | Cs4Li4Cl8 | 28.847 | 6 | −202.69002 | 0.037 | 0.0161 |
| VASP | r2scan+rvv10 | 600 | Cs4Li4Cl8 | 28.847 | 16 | −202.69033 | 0.059 | 0.0146 |
| VASP | r2scan+rvv10 (spin) | 500 | Cs2Li1Eu1Cl6 | 29.249 | 3 | −153.34447 |  | 0.0316 |
| VASP | r2scan+rvv10 (spin) | 600 | Cs2Li1Eu1Cl6 | 28.707 | 4 | −153.37748 | 0.007 | 0.0072 |
| VASP | r2scan+rvv10 (spin) | 500 | Cs4Li2Eu2Cl12 | 28.707 | 10 | −306.92236 |  | 0.2635 |
| VASP | r2scan+rvv10 (spin) | 500 | Cs2Li1Eu1Cl6 | 28.707 | 8 | −153.34549 |  | 0.0092 |
| VASP | r2scan+rvv10 (spin) | 500 | Cs2Li1Eu1Cl6 | 28.702 | 6 | −153.33908 |  | 0.1584 |
| VASP | r2scan+rvv10 (spin) | 500 | Cs2Li1Eu1Cl6 | 28.707 | 4 | −153.35393 |  | 0.0078 |
| VASP | r2scan+rvv10 (spin) | 500 | Cs2Li1Eu1Cl6 | 28.702 | 6 | −153.33916 |  | 0.1743 |
| VASP | r2scan+rvv10 (spin) | 500 | Cs2Li1Eu1Cl6 | 28.702 | 6 | −153.42104 |  | 0.0364 |
| VASP | r2scan+rvv10 (spin) | 500 | Cs2Li1Eu1Cl6 | 28.702 | 6 | −153.54737 |  | 0.1002 |
| VASP | r2scan+rvv10 (spin) | 600 | Cs2Li1Eu1Cl6 | 28.702 | 13 | −153.56970 | −0.148 | 0.1007 |
| VASP | r2scan+rvv10 (spin) | 500 | Cs2Li1Eu1Cl6 | 28.702 | 6 | −153.54737 |  | 0.0994 |
| VASP | r2scan+rvv10 (spin) | 500 | Cs4Li2Eu2Cl12 | 28.702 | 5 | −307.09432 |  | 0.1000 |
| VASP | r2scan+rvv10 (spin) | 500 | Cs2Li1Eu1Cl6 | 28.702 | 10 | −153.54647 |  | 0.1007 |
| VASP | r2scan+rvv10 (spin) | 500 | Cs1Ca1Cl3 | 31.612 | 9 | −68.52266 |  | 0.0028 |
| VASP | r2scan+rvv10 | 600 | Cs1Ca1Cl3 | 30.878 | 6 | −68.53673 | 0.002 | 0.0006 |
| VASP | r2scan+rvv10 | 600 | Cs1Ca1Cl3 | 30.878 | 24 | −68.53969 | 0.051 | 0.0006 |
| VASP | r2scan+rvv10 (spin) | 500 | Cs4Li8Cl12 | 26.116 | 5 | −258.73654 |  | 0.0319 |
| VASP | r2scan+rvv10 | 600 | Cs4Li8Cl12 | 25.252 | 5 | −258.84264 | −0.019 | 0.0079 |
| VASP | r2scan+rvv10 | 600 | Cs4Li8Cl12 | 25.252 | 12 | −258.84341 | −0.018 | 0.0076 |
